# A pull to the peak of the stress for F1-1: Cs3K4Hg9Au2Cl27

Its self-consistent runs, the preliminary ones and those for corrections included. Energies and band edges depend on the cutoff and k-points, and different programs and functionals share no zero. A gap that is reported also takes in k-points off these meshes
| Program | Functional | Cutoff (eV) | Cell | Å³/atom | k-points | Energy (eV) | Band edges on its mesh (eV) | Pressure (GPa) | Largest force (eV/Å) |
| --- | --- | --- | --- | --- | --- | --- | --- | --- | --- |
| Our DFT code | r2scan+rvv10 | 500 | Cs3K4Hg9Au2Cl27 | 28.771 | 7 | −203253.09477 | 3.3095 6.0015 | 0.000 | 0.0047 |
| Our DFT code | r2scan+rvv10 | 500 | Cs3K4Hg9Au2Cl27 | 28.771 | 19 | −203253.09491 | 3.3103 6.0015 | 0.000 | 0.0048 |
| Our DFT code | r2scan+rvv10 | 500 | Cs3K4Hg9Au2Cl27 | 28.896 | 7 | −203253.08793 | 3.2587 5.9666 | −0.056 | 0.0015 |
| Our DFT code | r2scan+rvv10 | 500 | Cs3K4Hg9Au2Cl27 | 29.186 | 7 | −203253.07686 | 3.1482 5.8650 | −0.225 | 0.0002 |
| Our DFT code | r2scan+rvv10 | 500 | Cs3K4Hg9Au2Cl27 | 29.186 | 7 | −203253.07668 | 3.1516 5.8640 | −0.224 | 0.0007 |
| Our DFT code | r2scan+rvv10 | 500 | Cs3K4Hg9Au2Cl27 | 28.895 | 7 | −203253.08016 | 3.2494 5.9788 | −0.049 | 0.0011 |
| Our DFT code | r2scan+rvv10 | 500 | Cs3K4Hg9Au2Cl27 | 28.895 | 7 | −203253.08442 | 3.2664 5.9654 | −0.042 | 0.0006 |
| Our DFT code | r2scan+rvv10 | 500 | Cs3K4Hg9Au2Cl27 | 28.895 | 7 | −203253.08647 | 3.2567 5.9670 | −0.032 | 0.0004 |
| Our DFT code | r2scan+rvv10 | 500 | Cs3K4Hg9Au2Cl27 | 28.900 | 7 | −203253.08890 | 3.2577 5.9637 | −0.050 | 0.0008 |
| Our DFT code | r2scan+rvv10 | 500 | Cs3K4Hg9Au2Cl27 | 29.269 | 7 | −203253.00570 | 3.1213 5.8577 | −0.171 | 0.0005 |
| Our DFT code | r2scan+rvv10 | 500 | Cs3K4Hg9Au2Cl27 | 29.282 | 7 | −203253.00603 | 3.1182 5.8526 | −0.177 | 0.0004 |
| Our DFT code | r2scan+rvv10 | 500 | Cs3K4Hg9Au2Cl27 | 29.747 | 7 | −203252.78671 | 2.9651 5.7246 | −0.274 | 0.0008 |
| Our DFT code | r2scan+rvv10 | 500 | Cs3K4Hg9Au2Cl27 | 29.775 | 7 | −203252.78727 | 2.9529 5.7172 | −0.284 | 0.0012 |
| Our DFT code | r2scan+rvv10 | 500 | Cs3K4Hg9Au2Cl27 | 30.221 | 7 | −203252.49466 | 2.8322 5.5982 | −0.343 | 0.0013 |
| Our DFT code | r2scan+rvv10 | 500 | Cs3K4Hg9Au2Cl27 | 30.242 | 7 | −203252.49488 | 2.8242 5.5912 | −0.352 | 0.0006 |
| Our DFT code | r2scan+rvv10 | 500 | Cs3K4Hg9Au2Cl27 | 30.663 | 7 | −203252.15945 | 2.7186 5.4802 | −0.381 | 0.0002 |
| Our DFT code | r2scan+rvv10 | 500 | Cs3K4Hg9Au2Cl27 | 30.686 | 7 | −203252.15935 | 2.7116 5.4732 | −0.392 | 0.0009 |
| Our DFT code | r2scan+rvv10 | 500 | Cs3K4Hg9Au2Cl27 | 31.086 | 7 | −203251.97507 | 2.6179 5.3162 | −0.440 | 0.0006 |
| Our DFT code | r2scan+rvv10 | 500 | Cs3K4Hg9Au2Cl27 | 30.549 | 7 | −203252.12615 | 2.8151 5.4854 | −0.267 | 0.0010 |
| Our DFT code | r2scan+rvv10 | 500 | Cs3K4Hg9Au2Cl27 | 30.167 | 7 | −203252.14806 | 2.9590 5.6068 | −0.107 | 0.0005 |
| Our DFT code | r2scan+rvv10 | 500 | Cs3K4Hg9Au2Cl27 | 30.234 | 7 | −203252.14900 | 2.9344 5.5862 | −0.139 | 0.0010 |
| Our DFT code | r2scan+rvv10 | 500 | Cs3K4Hg9Au2Cl27 | 30.236 | 7 | −203252.14904 | 2.9342 5.5852 | −0.140 | 0.0005 |
| Our DFT code | r2scan+rvv10 | 500 | Cs3K4Hg9Au2Cl27 | 30.470 | 7 | −203252.33098 | 2.7678 5.5301 | −0.376 | 0.0009 |
| Our DFT code | r2scan+rvv10 | 500 | Cs3K4Hg9Au2Cl27 | 30.892 | 7 | −203251.98392 | 2.6532 5.4210 | −0.402 | 0.0003 |
| Our DFT code | r2scan+rvv10 | 500 | Cs3K4Hg9Au2Cl27 | 30.892 | 7 | −203251.98548 | 2.6552 5.4152 | −0.440 | 0.0003 |
| Our DFT code | r2scan+rvv10 | 500 | Cs3K4Hg9Au2Cl27 | 30.760 | 7 | −203251.98927 | 2.7242 5.4552 | −0.390 | 0.0002 |
| Our DFT code | r2scan+rvv10 | 500 | Cs3K4Hg9Au2Cl27 | 30.607 | 7 | −203251.99437 | 2.7782 5.5048 | −0.317 | 0.0013 |
| Our DFT code | r2scan+rvv10 | 500 | Cs3K4Hg9Au2Cl27 | 30.612 | 7 | −203251.99549 | 2.7738 5.5034 | −0.319 | 0.0010 |
| Our DFT code | r2scan+rvv10 | 500 | Cs3K4Hg9Au2Cl27 | 30.579 | 7 | −203252.24597 | 2.7398 5.5011 | −0.385 | 0.0011 |
| Our DFT code | r2scan+rvv10 | 500 | Cs3K4Hg9Au2Cl27 | 30.654 | 7 | −203252.07136 | 2.7393 5.4834 | −0.379 | 0.0004 |
| Our DFT code | r2scan+rvv10 | 500 | Cs3K4Hg9Au2Cl27 | 30.627 | 7 | −203252.07124 | 2.7479 5.4912 | −0.366 | 0.0007 |
